# A search for the full decomposition for F1-3: KTl2Zn12Ag6Au3F36

Its self-consistent runs, the preliminary ones and those for corrections included. Energies and band edges depend on the cutoff and k-points, and different programs and functionals share no zero
| Program | Functional | Cutoff (eV) | Cell | Å³/atom | k-points | Energy (eV) | Pressure (GPa) | Largest force (eV/Å) |
| --- | --- | --- | --- | --- | --- | --- | --- | --- |
| VASP | r2scan+rvv10 (spin) | 500 | Ag1Au7 | 17.760 | 8 | −364.59059 |  | 0.0000 |
| VASP | r2scan+rvv10 | 600 | Ag1Au7 | 17.318 | 8 | −364.68703 | −0.033 | 0.0000 |
| VASP | r2scan+rvv10 (spin) | 500 | Ag1Au7 | 17.318 | 16 | −364.86105 |  | 0.0000 |
| VASP | r2scan+rvv10 | 500 | Ag1Au7 | 17.318 | 16 | −364.86104 |  | 0.0000 |
| VASP | r2scan+rvv10 | 600 | Ag1Au7 | 17.318 | 20 | −364.96499 | −0.861 | 0.0000 |
| VASP | r2scan+rvv10 (spin) | 500 | Zn2F4 | 11.515 | 15 | −43.90478 |  | 0.0088 |
| VASP | r2scan+rvv10 | 600 | Zn2F4 | 11.451 | 12 | −43.88317 | −0.113 | 0.0015 |
| VASP | r2scan+rvv10 | 600 | Zn2F4 | 11.451 | 42 | −43.88317 | −0.083 | 0.0017 |
| VASP | r2scan+rvv10 (spin) | 500 | Tl4Ag8F20 | 13.678 | 8 | −469.06213 |  | 0.0756 |
| VASP | r2scan+rvv10 | 600 | Tl4Ag8F20 | 13.408 | 8 | −469.18582 | −0.019 | 0.0044 |
| VASP | r2scan+rvv10 | 600 | Tl4Ag8F20 | 13.408 | 22 | −469.18311 | −0.039 | 0.0040 |
| VASP | r2scan+rvv10 | 600 | Tl4Ag8F20 | 13.408 | 16 | −469.18310 | −0.041 | 0.0040 |
| VASP | r2scan+rvv10 (spin) | 500 | Zn2Ag2F6 | 12.443 | 10 | −91.80121 |  | 0.0285 |
| VASP | r2scan+rvv10 | 600 | Zn2Ag2F6 | 12.251 | 6 | −91.81609 | −0.014 | 0.0110 |
| VASP | r2scan+rvv10 | 600 | Zn2Ag2F6 | 12.251 | 28 | −91.81683 | −0.016 | 0.0111 |
| VASP | r2scan+rvv10 (spin) | 500 | K1Zn1F3 | 13.207 | 10 | −39.43371 |  | 0.0000 |
| VASP | r2scan+rvv10 | 600 | K1Zn1F3 | 13.108 | 8 | −39.42547 | −0.063 | 0.0000 |
| VASP | r2scan+rvv10 | 600 | K1Zn1F3 | 13.108 | 28 | −39.42582 | −0.052 | 0.0000 |
| VASP | r2scan+rvv10 (spin) | 500 | Zn1Tl1F3 | 13.950 | 10 | −81.40944 |  | 0.0000 |
| VASP | r2scan+rvv10 | 600 | Zn1Tl1F3 | 13.804 | 8 | −81.40357 | −0.002 | 0.0000 |
| VASP | r2scan+rvv10 | 600 | Zn1Tl1F3 | 13.804 | 20 | −81.40220 | 0.023 | 0.0000 |
| VASP | r2scan+rvv10 (spin) | 500 | Ag6Zn7 | 15.605 | 8 | −172.86405 |  | 0.0813 |
| VASP | r2scan+rvv10 | 600 | Ag6Zn7 | 15.183 | 8 | −172.47786 | 0.032 | 0.0044 |
| VASP | r2scan+rvv10 (spin) | 500 | Ag6Zn7 | 15.183 | 28 | −172.54724 |  | 0.0725 |
| VASP | r2scan+rvv10 | 500 | Ag6Zn7 | 15.183 | 28 | −172.54723 |  | 0.0699 |
| VASP | r2scan+rvv10 | 600 | Ag6Zn7 | 15.183 | 35 | −172.70078 | −0.012 | 0.0902 |
| VASP | r2scan+rvv10 (spin) | 500 | Ag6Zn3 | 16.144 | 12 | −138.24451 |  | 0.0092 |
| VASP | r2scan+rvv10 | 600 | Ag6Zn3 | 15.856 | 15 | −138.62488 | −0.009 | 0.0022 |
| VASP | r2scan+rvv10 (spin) | 500 | Ag6Zn3 | 15.856 | 30 | −138.36917 |  | 0.0274 |
| VASP | r2scan+rvv10 | 500 | Ag6Zn3 | 15.856 | 30 | −138.36917 |  | 0.0249 |
| VASP | r2scan+rvv10 | 600 | Ag6Zn3 | 15.856 | 48 | −138.46021 | 0.165 | 0.0298 |
| VASP | r2scan+rvv10 | 600 | Ag6Zn3 | 15.883 | 48 | −138.48747 | 0.001 | 0.0097 |
| VASP | r2scan+rvv10 (spin) | 500 | Zn24Au8 | 15.186 | 4 | −605.14151 |  | 0.0477 |
| VASP | r2scan+rvv10 | 600 | Zn24Au8 | 14.945 | 4 | −605.22643 | 0.007 | 0.0004 |
| VASP | r2scan+rvv10 (spin) | 500 | Zn24Au8 | 14.945 | 8 | −604.91694 |  | 0.0362 |
| VASP | r2scan+rvv10 | 500 | Zn24Au8 | 14.945 | 8 | −604.91694 |  | 0.0347 |
| VASP | r2scan+rvv10 | 600 | Zn24Au8 | 14.945 | 10 | −604.88307 | −0.058 | 0.0292 |
| VASP | r2scan+rvv10 (spin) | 500 | K6Tl14 | 33.535 | 6 | −788.27675 |  | 0.1215 |
| VASP | r2scan+rvv10 | 600 | K6Tl14 | 32.611 | 7 | −788.57619 | 0.029 | 0.0160 |
| VASP | r2scan+rvv10 | 600 | K6Tl14 | 32.611 | 28 | −788.62001 | 0.048 | 0.0843 |
| VASP | r2scan+rvv10 (spin) | 500 | K2Zn18Au8 | 17.337 | 5 | −571.00869 |  | 0.0607 |
| VASP | r2scan+rvv10 | 600 | K2Zn18Au8 | 16.992 | 5 | −571.13269 | 0.117 | 0.0055 |
| VASP | r2scan+rvv10 (spin) | 500 | K2Zn18Au8 | 16.992 | 12 | −570.66312 |  | 0.0901 |
| VASP | r2scan+rvv10 | 500 | K2Zn18Au8 | 16.992 | 12 | −570.66309 |  | 0.0901 |
| VASP | r2scan+rvv10 | 600 | K2Zn18Au8 | 16.992 | 18 | −570.74332 | −0.157 | 0.0852 |
| VASP | r2scan+rvv10 (spin) | 500 | Zn4Ag2 | 15.250 | 8 | −71.91595 |  | 0.0000 |
| VASP | r2scan+rvv10 | 600 | Zn4Ag2 | 14.719 | 10 | −71.76587 | 0.254 | 0.0000 |
| VASP | r2scan+rvv10 (spin) | 500 | Zn4Ag2 | 14.719 | 20 | −71.70909 |  | 0.0000 |
| VASP | r2scan+rvv10 | 500 | Zn4Ag2 | 14.719 | 20 | −71.70909 |  | 0.0000 |
| VASP | r2scan+rvv10 | 600 | Zn4Ag2 | 14.719 | 29 | −71.81436 | 0.465 | 0.0000 |
| VASP | r2scan+rvv10 (spin) | 500 | Zn2Ag1Au1 | 15.554 | 8 | −85.75610 |  | 0.0000 |
| VASP | r2scan+rvv10 | 600 | Zn2Ag1Au1 | 15.387 | 10 | −85.80501 | 0.026 | 0.0000 |
| VASP | r2scan+rvv10 (spin) | 500 | Zn2Ag1Au1 | 15.387 | 20 | −85.79852 |  | 0.0000 |
| VASP | r2scan+rvv10 | 500 | Zn2Ag1Au1 | 15.387 | 20 | −85.79852 |  | 0.0000 |
| VASP | r2scan+rvv10 | 600 | Zn2Ag1Au1 | 15.387 | 72 | −85.81618 | −0.731 | 0.0000 |
| VASP | r2scan+rvv10 (spin) | 500 | K4Au8Zn12 | 20.558 | 6 | −536.45597 |  | 0.1484 |
| VASP | r2scan+rvv10 | 600 | K4Au8Zn12 | 19.935 | 8 | −536.43353 | 0.036 | 0.0084 |
| VASP | r2scan+rvv10 (spin) | 500 | K4Au8Zn12 | 19.935 | 16 | −536.41964 |  | 0.1316 |
| VASP | r2scan+rvv10 | 500 | K4Au8Zn12 | 19.935 | 16 | −536.41966 |  | 0.1312 |
| VASP | r2scan+rvv10 | 600 | K4Au8Zn12 | 19.935 | 30 | −536.46182 | 0.142 | 0.1206 |
| VASP | r2scan+rvv10 | 600 | K4Au8Zn12 | 20.018 | 30 | −536.51456 | −0.076 | 0.0117 |
